# Inelastic neutron scattering: KSe5Br3N4O3, polymorph S2

The nominal charges in KSe5Br3N4O3 are K +1, Se +4, Br -1, N -3 and O -2.

Inelastic neutron scattering of polymorph S2: peaks of a powder's coherent one-phonon spectrum at 20 K, from the learned potential's phonons, averaged over Q from 2 to 10 1/Å
A peak is a bin, 1.29 meV wide, that stands over three combined standard errors above the dip between it and any higher one. The search starts after the first bin that lies wholly above 0.1 THz, and at most the ten highest are listed. The spectrum is highest at 1.9 meV, with S = 1.0976 ±0.0149, but that bin doesn't pass this test, so the table omits it.
| Energy (meV) | THz | S (fm² per meV and atom) | Standard error of S over ten batches of directions |
| --- | --- | --- | --- |
| 7.1 | 1.72 | 0.6614 | ±0.0046 |
| 9.7 | 2.35 | 0.6049 | ±0.0040 |
| 14.9 | 3.60 | 0.2686 | ±0.0023 |
| 25.2 | 6.10 | 0.0317 | ±0.0008 |
| 27.8 | 6.73 | 0.0199 | ±0.0004 |
| 31.7 | 7.66 | 0.0433 | ±0.0004 |
| 34.3 | 8.29 | 0.0323 | ±0.0006 |
| 36.9 | 8.92 | 0.0269 | ±0.0003 |
| 40.8 | 9.85 | 0.0182 | ±0.0004 |
| 293.0 | 70.85 | 0.0230 | ±0.0003 |

Limits and warnings
The bars cover the sampling alone. Incoherent scattering, absorption, scattering by several phonons and the modes' widths are left out, as is which Q and E an instrument can reach.
For these phonons DFT's structure of S2 was relaxed afresh in the learned potential, which changed it by 0.8% in volume and up to 0.35 Å in an atom's place. The phonons are those of the result, which can differ from the search's structure too.
With the force constants interpolated between the supercell's own wave vectors, S2 has imaginary modes down to 0.21i THz, which are left out of any sum that meets them. At q = (1/2, 1/2, 0) in the conventional cell's reciprocal axes, interpolation gives 0.21i THz, and a supercell that holds that wave vector gives 0.11i THz. So the potential has a weak instability there, and values that hang on the lowest modes are unsure.
In S2 98% of the rms force at 100 K isn't harmonic, so its values at that temperature and above are rough.
No separate long-range electric term is added to the phonons, so the splitting of longitudinal from transverse optical modes is missing at Γ and rough near it.

Wall time and hardware
The phonons, the pair distributions and the neutron spectra together, in the learned potential, for S2 (64 atoms in the cell): 84 s on one H100 and 20 CPU cores, both shared with up to five other calculations.
